# Carrier masses: Zr5Po4F12, polymorph S8

The nominal charges in Zr5Po4F12 are Zr +4, Po -2 and F -1.

Band edges (VASP, r²SCAN without spin–orbit coupling; interpolated by BoltzTraP2)
| State | Share that it stands for at 300 K | k-points | Valence top (eV) | Conduction bottom (eV) | Gap (eV) | Fit's miss at held-out points (meV) |
| --- | --- | --- | --- | --- | --- | --- |
| S8 | 1.00 | 150 | 3.621 | 4.243 | 0.622 | 3.7 |

Effective masses at 300 K and a net doping of 10¹⁷ per cm³, in mₑ (BoltzTraP2; the conductivity mass is the harmonic mean of three perpendicular axes; k and [u v w], a lattice direction within 8°, refer to the cell that was run, which may be oblique and unlike the conventional one, and directions in round brackets are Cartesian in its frame; ± is the largest change with a tenth of the k-points left out)
| State | Carriers | Edge's character in the run that relaxed the cell | Edge at k | Valleys there, with spin | Band's width (eV) | Conductivity mass | Lightest | Heaviest | Density-of-states mass |
| --- | --- | --- | --- | --- | --- | --- | --- | --- | --- |
| S8 | holes | Po p 62%, Zr d 30% | (0, 0.5, 0) | 2 | 0.58 | 0.593 ± 0.007 | 0.20 along [1 0 0] | over 30 along (0.00, −0.01, 1.00) | 2.5 |
| S8 | electrons | Zr d 72%, Po p 12% | (0, 0.5, 0.5) | 2 | 0.49 | 1.08 ± 0.01 | 0.37 along [1 0 0] | over 30 along [−1 2 0] | 2.8 |

The undoped crystal, with the gap for atoms at rest widened by 0.63 eV, as the dielectric-dependent hybrid of r²SCAN widens it
| State | T (K) | Gap (eV) | N_c (per cm³) | N_v (per cm³) | Carriers of each kind (per cm³) |
| --- | --- | --- | --- | --- | --- |
| S8 | 300 | 1.25 | 1.2×10²⁰ | 9.9×10¹⁹ | 3.5×10⁹ |
| S8 | 600 | 1.25 | 2.5×10²⁰ | 2.6×10²⁰ | 1.5×10¹⁵ |
| S8 | 900 | 1.25 | 3.9×10²⁰ | 4.5×10²⁰ | 1.3×10¹⁷ |

No mobility from the Boltzmann equation
For holes and electrons: It would need the static permittivity and the elastic constants of this cell from DFT.

Wall time and hardware
VASP, r²SCAN, the density and the bands at 150 k-points, with their fit; 42 atoms; 20369 s on 16 CPUs (Intel Xeon @ 2.80GHz)
BoltzTraP2, four fits of the bands with their transport sums; 42 atoms; 59 s on 4 CPUs (AMD EPYC)
BoltzTraP2, one fit with the sums for the Hall factor; 42 atoms; 14 s on 16 CPUs (AMD EPYC)
